# Charges and bonding: LiGaPdI4, polymorph S41

Calculated with VASP (r²SCAN+rVV10, r²SCAN and HSE06).

The nominal charges in LiGaPdI4 are Li +1, Ga +1, Pd +2 and I -1.

Charges and bonding of LiGaPdI4 in polymorph S41
Structure: S41 (Cm), 14 atoms
Method: Bader basins of the density in r²SCAN with rVV10, by critic2

Bader charges (e) and basin volumes (Å³), as each element's mean (± is the change with lighter settings and to HSE06, and at least 0.01)
Li: +0.90 ± 0.01, nominal charge +1, volume 4.1
Ga: +0.94 ± 0.07, nominal charge +1, volume 14.7
Pd: -0.18 ± 0.06, nominal charge +2, volume 19.7
I: -0.42 ± 0.01, nominal charge -1, volume 44.5, sites from -0.52 to -0.33
Nominal charges are assumed with the formula, for every polymorph alike, and need not be this structure's oxidation states

Hirshfeld charges (e), as each element's mean
Li +0.07, Ga +0.12, Pd +0.22, I -0.10

Least density on the line between neighbours (e/Å³), as a mean, with their mean distance and the ELF there
Ga–Pd: 0.44 at 2.47 Å, ELF 0.40
Pd–I: 0.36 at 2.77 Å, ELF 0.27
Ga–I: 0.35 at 2.74 Å, ELF 0.46
Li–I: 0.06 at 2.99 Å, ELF 0.02
Li–Pd: 0.05 at 3.05 Å, ELF 0.02

Range of the smooth density's electrostatic energy at the nuclei, among each element's sites (eV; not core levels: no exchange, correlation or one-centre terms)
Li 0.00, Ga 0.02, Pd 0.00, I 0.27

Wall time and hardware
Rough PBE steps, only to start the orbitals (for the charges), in VASP at 600 eV, 14 atoms of S41 (Cm), 19 k-points, 76 bands: 94 s on 16 CPU cores (AMD EPYC)
r²SCAN+rVV10, self-consistent (for the charges), in VASP at 600 eV, 14 atoms of S41 (Cm), 19 k-points, 76 bands: 257 s on 16 CPU cores (AMD EPYC)
r²SCAN+rVV10, ELF of converged orbitals (for the charges), in VASP at 600 eV, 14 atoms of S41 (Cm), 19 k-points, 76 bands: 7 s on 16 CPU cores (AMD EPYC)
Rough PBE steps, only to start the orbitals (for the charges' error bars), in VASP at 500 eV, 14 atoms of S41 (Cm), 8 k-points, 76 bands: 39 s on 16 CPU cores (Intel(R) Xeon(R) Processor @ 2.80GHz)
r²SCAN, self-consistent (for the charges' error bars), in VASP at 500 eV, 14 atoms of S41 (Cm), 8 k-points, 76 bands: 92 s on 16 CPU cores (Intel(R) Xeon(R) Processor @ 2.80GHz)
HSE06, self-consistent from converged r²SCAN orbitals (for the charges' error bars), in VASP at 500 eV, 14 atoms of S41 (Cm), 8 k-points, 70 bands: 667 s on 16 CPU cores (Intel(R) Xeon(R) Processor @ 2.80GHz)
Bader basins in critic2, 14 atoms of S41 (Cm), grid 128×144×144: 8.4 s with 16 CPU threads (AMD EPYC)
Hirshfeld charges in critic2, 14 atoms of S41 (Cm), grid 128×144×144: 19.2 s with 16 CPU threads (AMD EPYC)
